# The removal of an element for F1-1: AlAg10B5Se6S8

Its self-consistent runs, the preliminary ones and those for corrections included. Energies and band edges depend on the cutoff and k-points, and different programs and functionals share no zero
| Program | Functional | Cutoff (eV) | Cell | Å³/atom | k-points | Energy (eV) | Pressure (GPa) | Largest force (eV/Å) |
| --- | --- | --- | --- | --- | --- | --- | --- | --- |
| VASP | r2scan+rvv10 (spin) | 500 | Al1B5Se6S8 | 24.045 | 7 | −196.53013 |  | 0.2936 |
| VASP | r2scan+rvv10 | 600 | Al1B5Se6S8 | 22.682 | 7 | −196.63839 | 0.034 | 0.0182 |
| VASP | r2scan+rvv10 (spin) | 500 | Al1B5Se6S8 | 29.599 | 7 | −188.15204 |  | 0.9127 |
| VASP | r2scan+rvv10 (spin) | 600 | Al1B5Se6S8 | 21.355 | 10 | −192.53652 | 0.052 | 0.6664 |
| VASP | r2scan+rvv10 (spin) | 600 | Al1B5Se6S8 | 22.062 | 13 | −194.97115 | −0.397 | 1.5662 |
| VASP | r2scan+rvv10 (spin) | 600 | Al1B5Se6S8 | 23.403 | 10 | −196.34484 | −0.299 | 0.7620 |
| VASP | r2scan+rvv10 (spin) | 600 | Al1B5Se6S8 | 23.012 | 13 | −196.70463 | 0.001 | 0.0341 |
| VASP | r2scan+rvv10 (spin) | 600 | Al1B5Se6S8 | 23.011 | 13 | −196.70463 | 0.001 | 0.0340 |
| VASP | r2scan+rvv10 | 600 | Al1B5Se6S8 | 22.972 | 6 | −196.70646 | 0.016 | 0.0135 |
| VASP | r2scan+rvv10 | 600 | Al1B5Se6S8 | 22.682 | 31 | −196.63585 | 0.067 | 0.0282 |
| VASP | r2scan+rvv10 (spin) | 500 | Al16S24 | 18.588 | 3 | −345.13792 |  | 0.0404 |
| VASP | r2scan+rvv10 | 600 | Al16S24 | 18.394 | 3 | −345.16233 | −0.007 | 0.0028 |
| VASP | r2scan+rvv10 | 600 | Al16S24 | 18.394 | 6 | −345.23960 | 0.038 | 0.0178 |
| VASP | r2scan+rvv10 (spin) | 500 | Al4Se6 | 25.389 | 10 | −121.57577 |  | 0.0268 |
| VASP | r2scan+rvv10 | 600 | Al4Se6 | 24.772 | 7 | −121.58540 | 0.044 | 0.0124 |
| VASP | r2scan+rvv10 | 600 | Al4Se6 | 24.772 | 33 | −121.59922 | 0.064 | 0.0180 |
| VASP | r2scan+rvv10 (spin) | 500 | B16S24 | 25.291 | 4 | −323.02641 |  | 0.0743 |
| VASP | r2scan+rvv10 | 600 | B16S24 | 19.626 | 4 | −324.35446 | −0.002 | 0.0206 |
| VASP | r2scan+rvv10 | 600 | B16S24 | 19.644 | 4 | −324.35687 | 0.009 | 0.0030 |
| VASP | r2scan+rvv10 | 600 | B16S24 | 19.644 | 12 | −324.35852 | 0.065 | 0.0037 |
| VASP | r2scan+rvv10 (spin) | 500 | Al1B5Se6S8 | 26.597 | 7 | −196.61817 |  | 0.3583 |
| VASP | r2scan+rvv10 | 600 | Al1B5Se6S8 | 23.487 | 6 | −196.89550 | 0.078 | 0.0367 |
| VASP | r2scan+rvv10 | 600 | Al1B5Se6S8 | 23.791 | 6 | −197.23037 | −0.002 | 0.0219 |
| VASP | r2scan+rvv10 | 600 | Al1B5Se6S8 | 23.757 | 6 | −197.23706 | 0.028 | 0.0093 |
| VASP | r2scan+rvv10 (spin) | 500 | Al1B5Se6S8 | 22.682 | 7 | −196.62648 |  | 0.0167 |
| VASP | r2scan+rvv10 | 600 | Al1B5Se6S8 | 22.771 | 6 | −196.61596 | 0.014 | 0.0278 |
| VASP | r2scan+rvv10 | 600 | Al1B5Se6S8 | 22.682 | 14 | −196.63584 | 0.066 | 0.0269 |
